# A pull to the peak of the stress for S1: SrVPo3

Its self-consistent runs, the preliminary ones and those for corrections included. Energies and band edges depend on the program, functional, cutoff and k-points
| Program | Functional | Cutoff (eV) | Cell | Å³/atom | k-points | Energy (eV) | Pressure (GPa) | Largest force (eV/Å) |
| --- | --- | --- | --- | --- | --- | --- | --- | --- |
| Our DFT code | r2scan+rvv10 (spin) | 500 | Sr4V4Po12 | 33.381 | 10 | −228717.45901 | −0.151 | 0.3401 |
| Our DFT code | r2scan+rvv10 (spin) | 500 | Sr4V4Po12 | 33.185 | 38 | −228717.55070 | −0.982 | 0.0054 |
| Our DFT code | r2scan+rvv10 (spin) | 500 | Sr4V4Po12 | 33.185 | 38 | −228717.54943 | 0.013 | 0.0054 |
| Our DFT code | r2scan+rvv10 (spin) | 500 | Sr4V4Po12 | 33.189 | 74 | −228717.54862 | 0.002 | 0.0053 |
| Our DFT code | r2scan+rvv10 (spin) | 500 | Sr4V4Po12 | 33.333 | 61 | −228717.53920 | −0.178 | 0.0020 |
| Our DFT code | r2scan+rvv10 (spin) | 500 | Sr4V4Po12 | 33.667 | 61 | −228717.52540 | −0.524 | 0.0010 |
| Our DFT code | r2scan+rvv10 (spin) | 500 | Sr4V4Po12 | 33.667 | 61 | −228717.53377 | −0.374 | 0.0020 |
| Our DFT code | r2scan+rvv10 (spin) | 500 | Sr4V4Po12 | 33.331 | 61 | −228717.53914 | −0.164 | 0.0006 |
| Our DFT code | r2scan+rvv10 (spin) | 500 | Sr4V4Po12 | 33.331 | 61 | −228717.53803 | −0.175 | 0.0011 |
| Our DFT code | r2scan+rvv10 (spin) | 500 | Sr4V4Po12 | 33.331 | 61 | −228717.53129 | −0.172 | 0.0017 |
| Our DFT code | r2scan+rvv10 (spin) | 500 | Sr4V4Po12 | 33.320 | 61 | −228717.53961 | −0.180 | 0.0013 |
| Our DFT code | r2scan+rvv10 (spin) | 500 | Sr4V4Po12 | 33.686 | 61 | −228717.40523 | −0.560 | 0.0005 |
| Our DFT code | r2scan+rvv10 (spin) | 500 | Sr4V4Po12 | 33.530 | 61 | −228717.45252 | −0.289 | 0.0012 |
| Our DFT code | r2scan+rvv10 (spin) | 500 | Sr4V4Po12 | 33.364 | 61 | −228717.51922 | −0.048 | 0.0006 |
| Our DFT code | r2scan+rvv10 (spin) | 500 | Sr4V4Po12 | 33.374 | 61 | −228717.56570 | 0.103 | 0.0003 |
| Our DFT code | r2scan+rvv10 (spin) | 500 | Sr4V4Po12 | 33.644 | 61 | −228717.59656 | 0.061 | 0.0020 |
| Our DFT code | r2scan+rvv10 (spin) | 500 | Sr4V4Po12 | 34.100 | 61 | −228717.61565 | −0.158 | 0.0007 |
| Our DFT code | r2scan+rvv10 (spin) | 500 | Sr4V4Po12 | 34.073 | 61 | −228717.61612 | −0.123 | 0.0014 |
| Our DFT code | r2scan+rvv10 (spin) | 500 | Sr4V4Po12 | 34.069 | 61 | −228717.61630 | −0.103 | 0.0007 |
| Our DFT code | r2scan+rvv10 (spin) | 500 | Sr4V4Po12 | 34.082 | 61 | −228717.61625 | −0.113 | 0.0004 |
| Our DFT code | r2scan+rvv10 (spin) | 500 | Sr4V4Po12 | 34.084 | 61 | −228717.61641 | −0.118 | 0.0002 |
| Our DFT code | r2scan+rvv10 (spin) | 500 | Sr4V4Po12 | 34.082 | 61 | −228717.61644 | −0.116 | 0.0011 |
| Our DFT code | r2scan+rvv10 (spin) | 500 | Sr4V4Po12 | 33.447 | 61 | −228717.50638 | −0.336 | 0.0008 |
| Our DFT code | r2scan+rvv10 (spin) | 500 | Sr4V4Po12 | 33.427 | 61 | −228717.50687 | −0.326 | 0.0008 |
| Our DFT code | r2scan+rvv10 (spin) | 500 | Sr4V4Po12 | 33.530 | 61 | −228717.46215 | −0.443 | 0.0015 |
| Our DFT code | r2scan+rvv10 (spin) | 500 | Sr4V4Po12 | 33.482 | 61 | −228717.46284 | −0.390 | 0.0018 |
| Our DFT code | r2scan+rvv10 (spin) | 500 | Sr4V4Po12 | 33.531 | 61 | −228717.46911 | −0.263 | 0.0012 |
| Our DFT code | r2scan+rvv10 (spin) | 500 | Sr4V4Po12 | 33.481 | 61 | −228717.53496 | −0.092 | 0.0022 |
| Our DFT code | r2scan+rvv10 (spin) | 500 | Sr4V4Po12 | 33.540 | 61 | −228717.58030 | 0.020 | 0.0018 |
| Our DFT code | r2scan+rvv10 (spin) | 500 | Sr4V4Po12 | 33.827 | 61 | −228717.60589 | −0.048 | 0.0017 |
| Our DFT code | r2scan+rvv10 (spin) | 500 | Sr4V4Po12 | 34.074 | 61 | −228717.61336 | −0.123 | 0.0008 |
| Our DFT code | r2scan+rvv10 (spin) | 500 | Sr4V4Po12 | 34.160 | 61 | −228717.61478 | −0.182 | 0.0016 |
| Our DFT code | r2scan+rvv10 (spin) | 500 | Sr4V4Po12 | 34.072 | 61 | −228717.61605 | −0.121 | 0.0009 |
| Our DFT code | r2scan+rvv10 (spin) | 500 | Sr4V4Po12 | 34.079 | 61 | −228717.61597 | −0.118 | 0.0006 |
| Our DFT code | r2scan+rvv10 (spin) | 500 | Sr4V4Po12 | 34.082 | 61 | −228717.61645 | −0.117 | 0.0002 |
